# A search for the first reaction for F3-1: K2AgPb3AuO6

Its self-consistent runs, the preliminary ones and those for corrections included. Energies and band edges depend on the cutoff and k-points, and different programs and functionals share no zero
| Program | Functional | Cutoff (eV) | Cell | Å³/atom | k-points | Energy (eV) | Pressure (GPa) | Largest force (eV/Å) |
| --- | --- | --- | --- | --- | --- | --- | --- | --- |
| VASP | r2scan+rvv10 (spin) | 500 | Ag1Au1 | 17.604 | 24 | −68.32530 |  | 0.0000 |
| VASP | r2scan+rvv10 | 600 | Ag1Au1 | 17.096 | 60 | −68.33997 | −0.061 | 0.0000 |
| VASP | r2scan+rvv10 (spin) | 500 | Ag1Au1 | 17.096 | 120 | −68.32110 |  | 0.0000 |
| VASP | r2scan+rvv10 | 500 | Ag1Au1 | 17.096 | 120 | −68.32110 |  | 0.0000 |
| VASP | r2scan+rvv10 | 600 | Ag1Au1 | 17.096 | 275 | −68.34628 | −0.111 | 0.0000 |
| VASP | r2scan+rvv10 (spin) | 500 | Pb2O2 | 21.230 | 15 | −127.69111 |  | 0.1246 |
| VASP | r2scan+rvv10 | 600 | Pb2O2 | 19.862 | 9 | −127.71699 | 0.053 | 0.0000 |
| VASP | r2scan+rvv10 | 600 | Pb2O2 | 19.862 | 39 | −127.71954 | 0.024 | 0.0107 |
| VASP | r2scan+rvv10 (spin) | 500 | K8Pb12O28 | 15.917 | 5 | −955.35296 |  | 0.1597 |
| VASP | r2scan+rvv10 | 600 | K8Pb12O28 | 15.473 | 4 | −955.46582 | 0.044 | 0.0145 |
| VASP | r2scan+rvv10 | 600 | K8Pb12O28 | 15.473 | 12 | −955.48476 | 0.047 | 0.0145 |
| VASP | r2scan+rvv10 (spin) | 500 | K4Pb4O8 | 17.769 | 14 | −323.57803 |  | 0.0906 |
| VASP | r2scan+rvv10 | 600 | K4Pb4O8 | 17.159 | 7 | −323.61507 | 0.102 | 0.0186 |
| VASP | r2scan+rvv10 | 600 | K4Pb4O8 | 17.159 | 42 | −323.62171 | 0.092 | 0.0214 |
| VASP | r2scan+rvv10 | 600 | C1O2 | 650.000 | 1 | −25.19194 | −0.000 | 0.0065 |
| VASP | r2scan+rvv10 | 600 | C1O2 | 650.000 | 1 | −25.19194 | −0.000 | 0.0066 |
| VASP | r2scan+rvv10 (spin) | 500 | C4O8 | 17.268 | 4 | −101.83379 |  | 0.3835 |
| VASP | r2scan+rvv10 | 600 | C4O8 | 13.412 | 4 | −102.13508 | −0.073 | 0.0234 |
| VASP | r2scan+rvv10 | 600 | C4O8 | 13.446 | 4 | −102.13466 | −0.009 | 0.0006 |
| VASP | r2scan+rvv10 | 600 | C4O8 | 13.446 | 15 | −102.13500 | −0.185 | 0.0004 |
| VASP | r2scan+rvv10 (spin) | 500 | C4O8 | 14.733 | 6 | −102.00402 |  | 0.3249 |
| VASP | r2scan+rvv10 | 600 | C4O8 | 13.441 | 4 | −102.13432 | −0.039 | 0.0099 |
| VASP | r2scan+rvv10 | 600 | C4O8 | 13.441 | 15 | −102.13514 | −0.208 | 0.0097 |
| VASP | r2scan+rvv10 (spin) | 500 | C2O4 | 14.759 | 18 | −50.96311 |  | 0.3321 |
| VASP | r2scan+rvv10 | 600 | C2O4 | 13.429 | 15 | −51.01568 | −0.078 | 0.0307 |
| VASP | r2scan+rvv10 | 600 | C2O4 | 13.429 | 60 | −51.01582 | −0.233 | 0.0301 |
| VASP | r2scan+rvv10 (spin) | 500 | Pb12O16 | 18.904 | 6 | −792.22585 |  | 0.1072 |
| VASP | r2scan+rvv10 | 600 | Pb12O16 | 18.153 | 5 | −792.31254 | 0.061 | 0.0243 |
| VASP | r2scan+rvv10 | 600 | Pb12O16 | 18.149 | 5 | −792.31401 | −0.006 | 0.0056 |
| VASP | r2scan+rvv10 | 600 | Pb12O16 | 18.149 | 16 | −792.32475 | −0.034 | 0.0062 |
| VASP | r2scan+rvv10 (spin) | 500 | Ag5Pb2O6 | 15.245 | 7 | −247.14208 |  | 0.1229 |
| VASP | r2scan+rvv10 | 600 | Ag5Pb2O6 | 15.047 | 13 | −247.29266 | 0.115 | 0.0150 |
| VASP | r2scan+rvv10 (spin) | 500 | Ag5Pb2O6 | 15.047 | 16 | −247.20846 |  | 0.0348 |
| VASP | r2scan+rvv10 | 500 | Ag5Pb2O6 | 15.047 | 16 | −247.20845 |  | 0.0354 |
| VASP | r2scan+rvv10 (spin) | 500 | Ag5Pb2O6 | 15.047 | 16 | −247.20845 |  | 0.0306 |
| VASP | r2scan+rvv10 (spin) | 500 | Ag5Pb2O6 | 15.047 | 16 | −247.20845 |  | 0.0304 |
| VASP | r2scan+rvv10 (spin) | 500 | Ag5Pb2O6 | 15.047 | 28 | −247.20818 |  | 0.0301 |
| VASP | r2scan+rvv10 (spin) | 500 | Ag5Pb2O6 | 15.047 | 16 | −247.20845 |  | 0.0308 |
| VASP | r2scan+rvv10 | 600 | Ag5Pb2O6 | 15.047 | 40 | −247.30464 | 0.074 | 0.0283 |
| VASP | r2scan+rvv10 (spin) | 500 | Au4O8Pb2 | 14.473 | 6 | −363.55563 |  | 0.1225 |
| VASP | r2scan+rvv10 | 600 | Au4O8Pb2 | 14.129 | 6 | −363.61471 | 0.014 | 0.0087 |
| VASP | r2scan+rvv10 | 600 | Au4O8Pb2 | 14.129 | 24 | −363.61672 | 0.011 | 0.0079 |
| VASP | r2scan+rvv10 | 600 | Au4O8Pb2 | 14.129 | 21 | −363.61663 | 0.010 | 0.0079 |
| VASP | r2scan+rvv10 (spin) | 500 | K8C4O12 | 15.698 | 9 | −220.69154 |  | 0.1273 |
| VASP | r2scan+rvv10 | 600 | K8C4O12 | 14.990 | 6 | −220.81856 | 0.060 | 0.0178 |
| VASP | r2scan+rvv10 | 600 | K8C4O12 | 14.990 | 24 | −220.81917 | −0.035 | 0.0176 |
| VASP | r2scan+rvv10 (spin) | 500 | Ag4Au6 | 17.627 | 8 | −371.96449 |  | 0.0350 |
| VASP | r2scan+rvv10 | 600 | Ag4Au6 | 17.082 | 12 | −372.35796 | 0.126 | 0.0029 |
| VASP | r2scan+rvv10 (spin) | 500 | Ag4Au6 | 17.082 | 28 | −372.26657 |  | 0.0187 |
| VASP | r2scan+rvv10 | 500 | Ag4Au6 | 17.082 | 28 | −372.26657 |  | 0.0211 |
| VASP | r2scan+rvv10 | 600 | Ag4Au6 | 17.082 | 44 | −372.32102 | 0.356 | 0.0327 |
| VASP | r2scan+rvv10 (spin) | 500 | Pb8O12 | 15.664 | 10 | −536.53591 |  | 0.0644 |
| VASP | r2scan+rvv10 | 600 | Pb8O12 | 15.383 | 8 | −536.56795 | 0.025 | 0.0063 |
| VASP | r2scan+rvv10 | 600 | Pb8O12 | 15.383 | 26 | −536.56820 | −0.001 | 0.0070 |
